# Thermoelectric transport: Al2ZnW3O13, polymorph F1

The nominal charges in Al2ZnW3O13 are Al +3, Zn +2, W +6 and O -2.

Seebeck coefficient from the bands alone at 300 K, by net doping, for F1-1 with a gap of 5.77 eV, in μV/K (VASP, r²SCAN with spin–orbit coupling; BoltzTraP2; ± is the largest change with a tenth of the k-points left out)
| State | Carriers | 10¹⁸ per cm³ | 10¹⁹ | 10²⁰ | 10¹⁹, with the rate following the density of states |
| --- | --- | --- | --- | --- | --- |
| F1-1 | holes (too heavy for band transport) | +735 | +536 ± 2 | +339 | +475 |
| F1-1 | electrons (too heavy for band transport) | −712 | −514 ± 2 | −317 | −452 |

No power factor or zT
Neither is given for holes and electrons, since their scattering wasn't calculated.
